# A comparison of methods: Ti2Si3Se9O

The nominal charges in Ti2Si3Se9O are Ti +4, Si +4, Se -2 and O -2.

VASP's OUTCAR for polymorph F1, relaxed in r2SCAN+D3(BJ)
  FREE ENERGIE OF THE ION-ELECTRON SYSTEM (eV)
  ---------------------------------------------------
  free  energy   TOTEN  =      -417.60802704 eV
  energy  without entropy=     -417.60665480  energy(sigma->0) =     -417.60734092
 Edisp (eV)   -4.48420
  in kB      -0.86796    -7.09585    -0.42134     0.00000     0.00000     0.17838
  external pressure =       -2.80 kB  Pullay stress =        0.00 kB
 VOLUME and BASIS-vectors are now :
 -----------------------------------------------------------------------------
  energy-cutoff  :      600.00
  volume of cell :      712.39
      direct lattice vectors                 reciprocal lattice vectors
     0.000000000 -3.558018070  0.000000000    -0.070603952 -0.281055346 -0.013355845
    -7.080829719  1.779009035 -0.004899529    -0.141232375 -0.000000000  0.008653587
    -1.732619741  1.779009035-28.277522126     0.000024471 -0.000000000 -0.035365277
  length of vectors
     3.558018070  7.300893552 28.386354149     0.290095509  0.141497238  0.035365285

VASP's OUTCAR for polymorph F1, relaxed in r2SCAN+D4
  FREE ENERGIE OF THE ION-ELECTRON SYSTEM (eV)
  ---------------------------------------------------
  free  energy   TOTEN  =      -416.46149764 eV
  energy  without entropy=     -416.46021288  energy(sigma->0) =     -416.46085526
  Edisp (eV):   -3.27921
  in kB      -0.93364    -6.92477    -0.94914     0.00000     0.00000     0.15938
  external pressure =       -2.94 kB  Pullay stress =        0.00 kB
 VOLUME and BASIS-vectors are now :
 -----------------------------------------------------------------------------
  energy-cutoff  :      600.00
  volume of cell :      724.43
      direct lattice vectors                 reciprocal lattice vectors
     0.000000000 -3.564355042  0.000000000    -0.069936234 -0.280555665 -0.013509190
    -7.152711140  1.782177521  0.017297975    -0.139787358 -0.000000000  0.008174723
    -1.661445735  1.782177521-28.410640949    -0.000085110 -0.000000000 -0.035193102
  length of vectors
     3.564355042  7.371413202 28.514927280     0.289456484  0.140026182  0.035193205

VASP's OUTCAR for polymorph F1, relaxed in r2SCAN+rVV10
  FREE ENERGIE OF THE ION-ELECTRON SYSTEM (eV)
  ---------------------------------------------------
  free  energy   TOTEN  =      -408.27217368 eV
  energy  without entropy=     -408.27046833  energy(sigma->0) =     -408.27132101
  in kB      -1.57799    -7.84413    -0.38425     0.00000     0.00000     0.09750
  external pressure =       -3.27 kB  Pullay stress =        0.00 kB
 VOLUME and BASIS-vectors are now :
 -----------------------------------------------------------------------------
  energy-cutoff  :      600.00
  volume of cell :      717.81
      direct lattice vectors                 reciprocal lattice vectors
     0.000000000 -3.565175500  0.000000000    -0.070376172 -0.280491101 -0.013421410
    -7.103749972  1.782587750 -0.004863012    -0.140776498 -0.000000000  0.008439519
    -1.699213730  1.782587750-28.343954708     0.000024153 -0.000000000 -0.035282340
  length of vectors
     3.565175500  7.323995249 28.450741904     0.289496455  0.141029244  0.035282348

VASP's OUTCAR for polymorph S2, relaxed in r2SCAN+D3(BJ)
  FREE ENERGIE OF THE ION-ELECTRON SYSTEM (eV)
  ---------------------------------------------------
  free  energy   TOTEN  =      -626.19902495 eV
  energy  without entropy=     -626.19902494  energy(sigma->0) =     -626.19902495
 Edisp (eV)   -6.69887
  in kB      -6.78871    -0.50743    -0.34200    -0.00347    -0.05121    -0.01574
  external pressure =       -2.55 kB  Pullay stress =        0.00 kB
 VOLUME and BASIS-vectors are now :
 -----------------------------------------------------------------------------
  energy-cutoff  :      600.00
  volume of cell :     1071.16
      direct lattice vectors                 reciprocal lattice vectors
     3.561398425 -0.000714930 -0.000326990     0.280788484 -0.000258261 -0.000464349
     0.013174393 14.343767477 -0.011236107     0.000012752  0.069706089 -0.013519058
     0.038411298  4.066131057 20.965556719     0.000004386  0.000037354  0.047690026
  length of vectors
     3.561398511 14.343777928 21.356251210     0.280788986  0.071004957  0.047690041

VASP's OUTCAR for polymorph S2, relaxed in r2SCAN+D4
  FREE ENERGIE OF THE ION-ELECTRON SYSTEM (eV)
  ---------------------------------------------------
  free  energy   TOTEN  =      -624.50109863 eV
  energy  without entropy=     -624.50109862  energy(sigma->0) =     -624.50109863
  Edisp (eV):   -4.90808
  in kB      -6.80662    -0.80105    -0.57992    -0.00017    -0.02834    -0.01461
  external pressure =       -2.73 kB  Pullay stress =        0.00 kB
 VOLUME and BASIS-vectors are now :
 -----------------------------------------------------------------------------
  energy-cutoff  :      600.00
  volume of cell :     1089.00
      direct lattice vectors                 reciprocal lattice vectors
     3.567876181 -0.000422482 -0.000254979     0.280278719 -0.000277915 -0.000464714
     0.014381513 14.424819039  0.047256051     0.000007237  0.069369761 -0.013677796
     0.039245752  4.174775144 21.173253400     0.000003359 -0.000154828  0.047259919
  length of vectors
     3.567876215 14.424903614 21.580939444     0.280279242  0.070705346  0.047260173

VASP's OUTCAR for polymorph S2, relaxed in r2SCAN+rVV10
  FREE ENERGIE OF THE ION-ELECTRON SYSTEM (eV)
  ---------------------------------------------------
  free  energy   TOTEN  =      -612.19446345 eV
  energy  without entropy=     -612.19446344  energy(sigma->0) =     -612.19446345
  in kB      -7.30720    -0.73029    -0.44191    -0.01044     0.08445    -0.00591
  external pressure =       -2.83 kB  Pullay stress =        0.00 kB
 VOLUME and BASIS-vectors are now :
 -----------------------------------------------------------------------------
  energy-cutoff  :      600.00
  volume of cell :     1079.07
      direct lattice vectors                 reciprocal lattice vectors
     3.569108613 -0.000368748 -0.000956556     0.280181817 -0.000342537 -0.000563621
     0.017575011 14.375634316  0.000010153     0.000003560  0.069562153 -0.013533359
     0.047308983  4.091618609 21.031140627     0.000012743 -0.000000049  0.047548519
  length of vectors
     3.569108760 14.375645059 21.425509493     0.280182593  0.070866388  0.047548521

VASP's OUTCAR for polymorph F2, relaxed in r2SCAN+D3(BJ)
  FREE ENERGIE OF THE ION-ELECTRON SYSTEM (eV)
  ---------------------------------------------------
  free  energy   TOTEN  =      -834.98748979 eV
  energy  without entropy=     -834.98568085  energy(sigma->0) =     -834.98658532
 Edisp (eV)   -8.91546
  in kB      -7.12505    -1.26777    -1.04558    -0.05920     0.20762     0.01942
  external pressure =       -3.15 kB  Pullay stress =        0.00 kB
 VOLUME and BASIS-vectors are now :
 -----------------------------------------------------------------------------
  energy-cutoff  :      600.00
  volume of cell :     1430.51
      direct lattice vectors                 reciprocal lattice vectors
     3.559676975 -0.000942858 -0.000126189     0.280923720 -0.000135107 -0.017232579
     0.007037783 14.272161194  0.002832835     0.000018394  0.070067387 -0.004650314
     1.728154374  1.868339090 28.157546478     0.000001257 -0.000007050  0.035514849
  length of vectors
     3.559677102 14.272163210 28.272329797     0.281451801  0.070221539  0.035514849

VASP's OUTCAR for polymorph F2, relaxed in r2SCAN+D4
  FREE ENERGIE OF THE ION-ELECTRON SYSTEM (eV)
  ---------------------------------------------------
  free  energy   TOTEN  =      -832.71968082 eV
  energy  without entropy=     -832.71789651  energy(sigma->0) =     -832.71878866
  Edisp (eV):   -6.53647
  in kB      -6.80210    -1.03899    -0.94600    -0.05800     0.13636     0.02238
  external pressure =       -2.93 kB  Pullay stress =        0.00 kB
 VOLUME and BASIS-vectors are now :
 -----------------------------------------------------------------------------
  energy-cutoff  :      600.00
  volume of cell :     1454.03
      direct lattice vectors                 reciprocal lattice vectors
     3.565705924 -0.001262334  0.000053481     0.280449580 -0.000150709 -0.017181786
     0.005773181 14.427506424 -0.032316946     0.000024601  0.069302040 -0.004462899
     1.732336597  1.819272943 28.260093545    -0.000000503  0.000079251  0.035380516
  length of vectors
     3.565706148 14.427543773 28.371528533     0.280975450  0.069445596  0.035380605

VASP's OUTCAR for polymorph F2, relaxed in r2SCAN+rVV10
  FREE ENERGIE OF THE ION-ELECTRON SYSTEM (eV)
  ---------------------------------------------------
  free  energy   TOTEN  =      -816.31941903 eV
  energy  without entropy=     -816.31762673  energy(sigma->0) =     -816.31852288
  in kB      -7.54752    -1.27429    -0.87727     0.03631     0.07912     0.06461
  external pressure =       -3.23 kB  Pullay stress =        0.00 kB
 VOLUME and BASIS-vectors are now :
 -----------------------------------------------------------------------------
  energy-cutoff  :      600.00
  volume of cell :     1441.06
      direct lattice vectors                 reciprocal lattice vectors
     3.567326351 -0.001052191  0.000772075     0.280325608 -0.000301113 -0.017156387
     0.015073029 14.325472896 -0.005142815     0.000021596  0.069804030 -0.004654672
     1.727814631  1.879798885 28.198516906    -0.000007671  0.000012739  0.035462479
  length of vectors
     3.567326590 14.325481749 28.313871917     0.280850278  0.069959052  0.035462482

VASP's OUTCAR for polymorph S4, relaxed in r2SCAN+D3(BJ)
  FREE ENERGIE OF THE ION-ELECTRON SYSTEM (eV)
  ---------------------------------------------------
  free  energy   TOTEN  =      -626.21309392 eV
  energy  without entropy=     -626.21309392  energy(sigma->0) =     -626.21309392
 Edisp (eV)   -6.68500
  in kB      -0.56159    -6.53629    -0.24182    -0.00000    -0.00000    -0.12272
  external pressure =       -2.45 kB  Pullay stress =        0.00 kB
 VOLUME and BASIS-vectors are now :
 -----------------------------------------------------------------------------
  energy-cutoff  :      600.00
  volume of cell :     1073.15
      direct lattice vectors                 reciprocal lattice vectors
     0.000000000 -3.559822929  0.000000000    -0.035503745 -0.280912849 -0.017149509
   -14.089705098  1.779911464  0.013836718    -0.070961591  0.000000000  0.012439013
    -3.749880291  1.779911464-21.392169534    -0.000045899 -0.000000000 -0.046738031
  length of vectors
     3.559822929 14.201692365 21.791158858     0.283666442  0.072043573  0.046738054

VASP's OUTCAR for polymorph S4, relaxed in r2SCAN+D4
  FREE ENERGIE OF THE ION-ELECTRON SYSTEM (eV)
  ---------------------------------------------------
  free  energy   TOTEN  =      -624.52516501 eV
  energy  without entropy=     -624.52516501  energy(sigma->0) =     -624.52516501
  Edisp (eV):   -4.90506
  in kB      -0.71329    -6.51277    -0.38152    -0.00000    -0.00000    -0.07975
  external pressure =       -2.54 kB  Pullay stress =        0.00 kB
 VOLUME and BASIS-vectors are now :
 -----------------------------------------------------------------------------
  energy-cutoff  :      600.00
  volume of cell :     1090.92
      direct lattice vectors                 reciprocal lattice vectors
    -0.000000000 -3.566232152  0.000000000    -0.035241563 -0.280407993 -0.016853993
   -14.167525018  1.783116076 -0.042380378    -0.070621667  0.000000000  0.012605697
    -3.856128785  1.783116076-21.603426184     0.000138542 -0.000000000 -0.046313683
  length of vectors
     3.566232152 14.279357975 22.017203615     0.283115996  0.071737880  0.046313890

VASP's OUTCAR for polymorph S4, relaxed in r2SCAN+rVV10
  FREE ENERGIE OF THE ION-ELECTRON SYSTEM (eV)
  ---------------------------------------------------
  free  energy   TOTEN  =      -612.21254688 eV
  energy  without entropy=     -612.21254688  energy(sigma->0) =     -612.21254688
  in kB      -0.97033    -7.05484    -0.46929     0.00000    -0.00000     0.04003
  external pressure =       -2.83 kB  Pullay stress =        0.00 kB
 VOLUME and BASIS-vectors are now :
 -----------------------------------------------------------------------------
  energy-cutoff  :      600.00
  volume of cell :     1081.10
      direct lattice vectors                 reciprocal lattice vectors
    -0.000000000 -3.567249842 -0.000000000    -0.035417076 -0.280327996 -0.017037035
   -14.122675949  1.783624921  0.010793107    -0.070798538 -0.000000000  0.012525926
    -3.796128970  1.783624921-21.456327739    -0.000035614  0.000000000 -0.046599997
  length of vectors
     3.567249842 14.234866010 21.862431545     0.283069630  0.071898065  0.046600011

VASP's OUTCAR for polymorph S13, relaxed in r2SCAN+D3(BJ)
  FREE ENERGIE OF THE ION-ELECTRON SYSTEM (eV)
  ---------------------------------------------------
  free  energy   TOTEN  =      -626.08504245 eV
  energy  without entropy=     -626.08303295  energy(sigma->0) =     -626.08403770
 Edisp (eV)   -6.65429
  in kB      -6.84848    -0.57934    -0.28208    -0.00179    -0.08487    -0.04267
  external pressure =       -2.57 kB  Pullay stress =        0.00 kB
 VOLUME and BASIS-vectors are now :
 -----------------------------------------------------------------------------
  energy-cutoff  :      600.00
  volume of cell :     1079.31
      direct lattice vectors                 reciprocal lattice vectors
     3.556633109  0.001027085  0.001991474     0.281173833 -0.007855846 -0.012098484
     0.394941503 14.156564559 -0.013602984    -0.000013782  0.070627641 -0.011812540
     1.022410292  3.584962337 21.433438165    -0.000026134  0.000045555  0.046649698
  length of vectors
     3.556633815 14.162079083 21.755218899     0.281543623  0.071608658  0.046649727

VASP's OUTCAR for polymorph S13, relaxed in r2SCAN+D4
  FREE ENERGIE OF THE ION-ELECTRON SYSTEM (eV)
  ---------------------------------------------------
  free  energy   TOTEN  =      -624.40596034 eV
  energy  without entropy=     -624.40420898  energy(sigma->0) =     -624.40508466
  Edisp (eV):   -4.87605
  in kB      -6.73500    -0.98354    -0.52785    -0.01841    -0.04086    -0.06658
  external pressure =       -2.75 kB  Pullay stress =        0.00 kB
 VOLUME and BASIS-vectors are now :
 -----------------------------------------------------------------------------
  energy-cutoff  :      600.00
  volume of cell :     1098.21
      direct lattice vectors                 reciprocal lattice vectors
     3.563063456  0.000712837  0.002394281     0.280666956 -0.007744930 -0.011966985
     0.394396620 14.223032238  0.044933319    -0.000006028  0.070346487 -0.011972876
     1.026348747  3.690496642 21.682951169    -0.000030979 -0.000144923  0.046145316
  length of vectors
     3.563064332 14.228570334 22.018708604     0.281028704  0.071358098  0.046145554

VASP's OUTCAR for polymorph S13, relaxed in r2SCAN+rVV10
  FREE ENERGIE OF THE ION-ELECTRON SYSTEM (eV)
  ---------------------------------------------------
  free  energy   TOTEN  =      -612.08536497 eV
  energy  without entropy=     -612.08369115  energy(sigma->0) =     -612.08452806
  in kB      -6.45553    -0.72428    -0.29214     0.04161    -0.00194     0.04683
  external pressure =       -2.49 kB  Pullay stress =        0.00 kB
 VOLUME and BASIS-vectors are now :
 -----------------------------------------------------------------------------
  energy-cutoff  :      600.00
  volume of cell :     1086.75
      direct lattice vectors                 reciprocal lattice vectors
     3.561852636  0.000764814 -0.001001156     0.280751057 -0.007686204 -0.011972354
     0.388377518 14.185693182  0.000272408    -0.000018465  0.070494292 -0.011840038
     1.016093192  3.612693190 21.507994915     0.000013069 -0.000001251  0.046493931
  length of vectors
     3.561852859 14.191008710 21.832953138     0.281111314  0.071481690  0.046493933

VASP's OUTCAR for polymorph F2-5, relaxed in r2SCAN+D3(BJ)
  FREE ENERGIE OF THE ION-ELECTRON SYSTEM (eV)
  ---------------------------------------------------
  free  energy   TOTEN  =      -834.89572184 eV
  energy  without entropy=     -834.87689151  energy(sigma->0) =     -834.88630668
 Edisp (eV)   -8.93074
  in kB      -3.14016    -1.53862    -1.73067     0.00434     0.03802    -0.00828
  external pressure =       -2.14 kB  Pullay stress =        0.00 kB
 VOLUME and BASIS-vectors are now :
 -----------------------------------------------------------------------------
  energy-cutoff  :      600.00
  volume of cell :     1427.62
      direct lattice vectors                 reciprocal lattice vectors
     3.540735661  0.000103523  0.002863662     0.282426532  0.000021838  0.000804465
    -0.001075301 14.389676287 -0.013118477    -0.000007139  0.069500022  0.006314229
    -0.079621610 -2.545883201 28.022166729    -0.000028865  0.000032534  0.035688908
  length of vectors
     3.540736820 14.389682307 28.137691608     0.282427679  0.069786264  0.035688934

VASP's OUTCAR for polymorph F2-5, relaxed in r2SCAN+D4
  FREE ENERGIE OF THE ION-ELECTRON SYSTEM (eV)
  ---------------------------------------------------
  free  energy   TOTEN  =      -832.64364854 eV
  energy  without entropy=     -832.62514109  energy(sigma->0) =     -832.63439482
  Edisp (eV):   -6.54105
  in kB      -3.15218    -1.63720    -1.79583     0.00333     0.02043     0.01071
  external pressure =       -2.20 kB  Pullay stress =        0.00 kB
 VOLUME and BASIS-vectors are now :
 -----------------------------------------------------------------------------
  energy-cutoff  :      600.00
  volume of cell :     1453.96
      direct lattice vectors                 reciprocal lattice vectors
     3.547594562 -0.000257608  0.002662381     0.281880530  0.000047916  0.000817613
    -0.002546041 14.571135385  0.023836440     0.000000394  0.068618829  0.006114780
    -0.081146457 -2.506098063 28.122933677    -0.000026686 -0.000058164  0.035552908
  length of vectors
     3.547595570 14.571155104 28.234491511     0.281881720  0.068890741  0.035552965

VASP's OUTCAR for polymorph F2-5, relaxed in r2SCAN+rVV10
  FREE ENERGIE OF THE ION-ELECTRON SYSTEM (eV)
  ---------------------------------------------------
  free  energy   TOTEN  =      -816.20851512 eV
  energy  without entropy=     -816.19179374  energy(sigma->0) =     -816.20015443
  in kB      -8.17496    -1.30787    -1.01885    -0.04336    -0.01236     0.04885
  external pressure =       -3.50 kB  Pullay stress =        0.00 kB
 VOLUME and BASIS-vectors are now :
 -----------------------------------------------------------------------------
  energy-cutoff  :      600.00
  volume of cell :     1447.43
      direct lattice vectors                 reciprocal lattice vectors
     3.563347736  0.003669476  0.006777888     0.280631672  0.000316678  0.001564519
    -0.016456565 14.483469194  0.020221466    -0.000083154  0.069035283  0.006341884
    -0.153425851 -2.576231392 28.041839345    -0.000067770 -0.000049859  0.035656047
  length of vectors
     3.563356072 14.483492659 28.160349102     0.280636212  0.069326017  0.035656147

VASP's OUTCAR for polymorph S20, relaxed in r2SCAN+D3(BJ)
  FREE ENERGIE OF THE ION-ELECTRON SYSTEM (eV)
  ---------------------------------------------------
  free  energy   TOTEN  =      -626.05983181 eV
  energy  without entropy=     -626.05868352  energy(sigma->0) =     -626.05925766
 Edisp (eV)   -6.64394
  in kB      -6.84396    -0.67079    -0.64001     0.00549    -0.11369    -0.01444
  external pressure =       -2.72 kB  Pullay stress =        0.00 kB
 VOLUME and BASIS-vectors are now :
 -----------------------------------------------------------------------------
  energy-cutoff  :      600.00
  volume of cell :     1080.00
      direct lattice vectors                 reciprocal lattice vectors
     3.559765082 -0.001754932  0.000498061     0.280917331 -0.000274397 -0.000373671
     0.013825992 14.168006028 -0.009893643     0.000036516  0.070572921 -0.012323367
     0.032132720  3.738778783 21.411169864    -0.000006518  0.000032617  0.046698909
  length of vectors
     3.559765549 14.168016228 21.735171825     0.280917713  0.071640798  0.046698920

VASP's OUTCAR for polymorph S20, relaxed in r2SCAN+D4
  FREE ENERGIE OF THE ION-ELECTRON SYSTEM (eV)
  ---------------------------------------------------
  free  energy   TOTEN  =      -624.38243134 eV
  energy  without entropy=     -624.38107053  energy(sigma->0) =     -624.38175093
  Edisp (eV):   -4.87478
  in kB      -6.79541    -0.73032    -0.60178    -0.00554    -0.04889    -0.00287
  external pressure =       -2.71 kB  Pullay stress =        0.00 kB
 VOLUME and BASIS-vectors are now :
 -----------------------------------------------------------------------------
  energy-cutoff  :      600.00
  volume of cell :     1097.85
      direct lattice vectors                 reciprocal lattice vectors
     3.566310873 -0.001542460  0.000187150     0.280401697 -0.000288658 -0.000344363
     0.014709444 14.230113653  0.049112530     0.000031068  0.070316578 -0.012488842
     0.030541620  3.844551092 21.646253330    -0.000002495 -0.000159537  0.046225710
  length of vectors
     3.566311212 14.230206007 21.985035572     0.280402057  0.071417038  0.046225985

VASP's OUTCAR for polymorph S20, relaxed in r2SCAN+rVV10
  FREE ENERGIE OF THE ION-ELECTRON SYSTEM (eV)
  ---------------------------------------------------
  free  energy   TOTEN  =      -612.05713170 eV
  energy  without entropy=     -612.05577564  energy(sigma->0) =     -612.05645367
  in kB      -7.21592    -0.32391    -0.35259    -0.03837     0.05236    -0.01166
  external pressure =       -2.63 kB  Pullay stress =        0.00 kB
 VOLUME and BASIS-vectors are now :
 -----------------------------------------------------------------------------
  energy-cutoff  :      600.00
  volume of cell :     1087.47
      direct lattice vectors                 reciprocal lattice vectors
     3.567499431  0.000426759 -0.001294576     0.280308271 -0.000378491 -0.000434650
     0.019150804 14.191161617 -0.007117285    -0.000012918  0.070460209 -0.012369891
     0.038395675  3.770670763 21.478099322     0.000016891  0.000023326  0.046554929
  length of vectors
     3.567499691 14.191176323 21.806608694     0.280308864  0.071537790  0.046554938

VASP's OUTCAR for polymorph S11, relaxed in r2SCAN+D3(BJ)
  FREE ENERGIE OF THE ION-ELECTRON SYSTEM (eV)
  ---------------------------------------------------
  free  energy   TOTEN  =      -626.04232094 eV
  energy  without entropy=     -626.04232094  energy(sigma->0) =     -626.04232094
 Edisp (eV)   -6.68843
  in kB      -6.91740    -1.01440    -0.89689    -0.03608    -0.01615    -0.03052
  external pressure =       -2.94 kB  Pullay stress =        0.00 kB
 VOLUME and BASIS-vectors are now :
 -----------------------------------------------------------------------------
  energy-cutoff  :      600.00
  volume of cell :     1072.88
      direct lattice vectors                 reciprocal lattice vectors
     3.562723130 -0.000933492 -0.000197434     0.280676305 -0.028788937 -0.005881622
     1.758840075 17.143574248  0.020311260     0.000014434  0.058347681 -0.015419373
     0.844452171  4.643191769 17.570860676     0.000003137 -0.000067771  0.056930167
  length of vectors
     3.562723258 17.233573888 18.193610807     0.282210178  0.060350718  0.056930207

VASP's OUTCAR for polymorph S11, relaxed in r2SCAN+D4
  FREE ENERGIE OF THE ION-ELECTRON SYSTEM (eV)
  ---------------------------------------------------
  free  energy   TOTEN  =      -624.35353337 eV
  energy  without entropy=     -624.35353336  energy(sigma->0) =     -624.35353337
  Edisp (eV):   -4.90545
  in kB      -6.12415    -0.45959    -0.18561    -0.05794     0.00445     0.00351
  external pressure =       -2.26 kB  Pullay stress =        0.00 kB
 VOLUME and BASIS-vectors are now :
 -----------------------------------------------------------------------------
  energy-cutoff  :      600.00
  volume of cell :     1091.21
      direct lattice vectors                 reciprocal lattice vectors
     3.567905709  0.001951170 -0.002682834     0.280287829 -0.028771605 -0.005812661
     1.775319870 17.310420070 -0.077075692    -0.000042842  0.057706249 -0.015006542
     0.837167633  4.590083196 17.648344682     0.000042421  0.000247647  0.056596116
  length of vectors
     3.567907251 17.401389149 18.254692093     0.281820615  0.059625576  0.056596674

VASP's OUTCAR for polymorph S11, relaxed in r2SCAN+rVV10
  FREE ENERGIE OF THE ION-ELECTRON SYSTEM (eV)
  ---------------------------------------------------
  free  energy   TOTEN  =      -612.05173954 eV
  energy  without entropy=     -612.05173954  energy(sigma->0) =     -612.05173954
  in kB      -6.43806    -0.99929    -0.92274    -0.13032    -0.01737     0.04711
  external pressure =       -2.79 kB  Pullay stress =        0.00 kB
 VOLUME and BASIS-vectors are now :
 -----------------------------------------------------------------------------
  energy-cutoff  :      600.00
  volume of cell :     1081.01
      direct lattice vectors                 reciprocal lattice vectors
     3.567446607  0.004532866 -0.000426752     0.280347938 -0.028417860 -0.005890830
     1.743810558 17.210463277 -0.035790685    -0.000075643  0.058079760 -0.015432187
     0.843927588  4.677323414 17.599189129     0.000006644  0.000117425  0.056789273
  length of vectors
     3.567449512 17.298618513 18.229674327     0.281846134  0.060095064  0.056789395

VASP's OUTCAR for polymorph S7, relaxed in r2SCAN+D3(BJ)
  FREE ENERGIE OF THE ION-ELECTRON SYSTEM (eV)
  ---------------------------------------------------
  free  energy   TOTEN  =      -417.42966059 eV
  energy  without entropy=     -417.42966059  energy(sigma->0) =     -417.42966059
 Edisp (eV)   -4.46807
  in kB      -7.31223    -0.56850    -0.39985     0.07933     0.21763     0.10617
  external pressure =       -2.76 kB  Pullay stress =        0.00 kB
 VOLUME and BASIS-vectors are now :
 -----------------------------------------------------------------------------
  energy-cutoff  :      600.00
  volume of cell :      713.19
      direct lattice vectors                 reciprocal lattice vectors
     7.082597434  0.000968845  0.001265208     0.141181762  0.035391718  0.025391686
    -1.755778074  7.000571260  0.004788887    -0.000025045  0.142818108  0.030839504
    -1.807897535 -3.105684447 14.380993157    -0.000012413 -0.000050672  0.069523723
  length of vectors
     7.082597613  7.217394097 14.823182302     0.147748439  0.146109847  0.069523743

VASP's OUTCAR for polymorph S7, relaxed in r2SCAN+D4
  FREE ENERGIE OF THE ION-ELECTRON SYSTEM (eV)
  ---------------------------------------------------
  free  energy   TOTEN  =      -416.28784463 eV
  energy  without entropy=     -416.28784463  energy(sigma->0) =     -416.28784463
  Edisp (eV):   -3.27292
  in kB      -7.13778    -0.79088    -0.62199     0.05936     0.23410     0.09546
  external pressure =       -2.85 kB  Pullay stress =        0.00 kB
 VOLUME and BASIS-vectors are now :
 -----------------------------------------------------------------------------
  energy-cutoff  :      600.00
  volume of cell :      724.24
      direct lattice vectors                 reciprocal lattice vectors
     7.095314480  0.000551470  0.001742092     0.140929123  0.035124690  0.025363803
    -1.759345417  7.067684547 -0.012112646    -0.000018625  0.141537638  0.031053765
    -1.809994366 -3.169872371 14.446638945    -0.000017010  0.000114435  0.069243231
  length of vectors
     7.095314715  7.283378877 14.900655934     0.147438407  0.144904243  0.069243328

VASP's OUTCAR for polymorph S7, relaxed in r2SCAN+rVV10
  FREE ENERGIE OF THE ION-ELECTRON SYSTEM (eV)
  ---------------------------------------------------
  free  energy   TOTEN  =      -408.10554569 eV
  energy  without entropy=     -408.10554569  energy(sigma->0) =     -408.10554569
  in kB      -7.56868    -0.87995    -0.95883     0.06323     0.10550     0.12204
  external pressure =       -3.14 kB  Pullay stress =        0.00 kB
 VOLUME and BASIS-vectors are now :
 -----------------------------------------------------------------------------
  energy-cutoff  :      600.00
  volume of cell :      718.50
      direct lattice vectors                 reciprocal lattice vectors
     7.095159325  0.004677382 -0.006838026     0.140942074  0.035448976  0.025194206
    -1.764489573  7.020675579 -0.007340624    -0.000064343  0.142452340  0.030678527
    -1.797302034 -3.107899654 14.427418069     0.000066768  0.000089281  0.069340021
  length of vectors
     7.095164162  7.239016710 14.867404851     0.147499309  0.145718377  0.069340111

VASP's OUTCAR for polymorph F3, relaxed in r2SCAN+D3(BJ)
  FREE ENERGIE OF THE ION-ELECTRON SYSTEM (eV)
  ---------------------------------------------------
  free  energy   TOTEN  =      -208.70859442 eV
  energy  without entropy=     -208.70859442  energy(sigma->0) =     -208.70859442
 Edisp (eV)   -2.21597
  in kB      -1.11124    -3.65125    -1.16680    -0.00000     0.00000     0.00564
  external pressure =       -1.98 kB  Pullay stress =        0.00 kB
 VOLUME and BASIS-vectors are now :
 -----------------------------------------------------------------------------
  energy-cutoff  :      600.00
  volume of cell :      359.51
      direct lattice vectors                 reciprocal lattice vectors
    -0.000000000 -3.545997175  0.000000000    -0.071403427 -0.282008121 -0.005849127
    -7.002587027  1.772998588  0.001489010    -0.142806853 -0.000000000 -0.011698254
     1.186022555  0.000000000-14.478412864    -0.000014687 -0.000000000 -0.069069547
  length of vectors
     3.545997175  7.223555307 14.526909120     0.290966049  0.143285193  0.069069549

VASP's OUTCAR for polymorph F3, relaxed in r2SCAN+D4
  FREE ENERGIE OF THE ION-ELECTRON SYSTEM (eV)
  ---------------------------------------------------
  free  energy   TOTEN  =      -208.14666773 eV
  energy  without entropy=     -208.14666773  energy(sigma->0) =     -208.14666773
  Edisp (eV):   -1.62397
  in kB      -1.43141    -3.73827    -1.54049    -0.00000     0.00000     0.04689
  external pressure =       -2.24 kB  Pullay stress =        0.00 kB
 VOLUME and BASIS-vectors are now :
 -----------------------------------------------------------------------------
  energy-cutoff  :      600.00
  volume of cell :      365.30
      direct lattice vectors                 reciprocal lattice vectors
     0.000000000 -3.552580472  0.000000000    -0.070706302 -0.281485531 -0.005830890
    -7.071686350  1.776290236  0.002193286    -0.141412603 -0.000000000 -0.011661780
     1.199146926  0.000000000-14.541047074    -0.000021330 -0.000000000 -0.068772597
  length of vectors
     3.552580472  7.291361989 14.590407923     0.290288623  0.141892641  0.068772601

VASP's OUTCAR for polymorph F3, relaxed in r2SCAN+rVV10
  FREE ENERGIE OF THE ION-ELECTRON SYSTEM (eV)
  ---------------------------------------------------
  free  energy   TOTEN  =      -204.04375782 eV
  energy  without entropy=     -204.04375782  energy(sigma->0) =     -204.04375782
  in kB      -1.47807    -3.70426    -1.52129    -0.00000    -0.00000    -0.01251
  external pressure =       -2.23 kB  Pullay stress =        0.00 kB
 VOLUME and BASIS-vectors are now :
 -----------------------------------------------------------------------------
  energy-cutoff  :      600.00
  volume of cell :      362.15
      direct lattice vectors                 reciprocal lattice vectors
    -0.000000000 -3.551629428 -0.000000000    -0.071082732 -0.281560906 -0.005808514
    -7.034205490  1.775814714  0.001815227    -0.142165464  0.000000000 -0.011617028
     1.184554501 -0.000000000-14.496198024    -0.000017802  0.000000000 -0.068985060
  length of vectors
     3.551629428  7.254899591 14.544515342     0.290453159  0.142639316  0.068985062

VASP's OUTCAR for SiO2, relaxed in r2SCAN+D3(BJ)
  FREE ENERGIE OF THE ION-ELECTRON SYSTEM (eV)
  ---------------------------------------------------
  free  energy   TOTEN  =       -90.21627733 eV
  energy  without entropy=      -90.21627733  energy(sigma->0) =      -90.21627733
 Edisp (eV)   -0.64134
  in kB      -2.04374    -2.04374    -1.98218     0.00000     0.00000     0.00000
  external pressure =       -2.02 kB  Pullay stress =        0.00 kB
 VOLUME and BASIS-vectors are now :
 -----------------------------------------------------------------------------
  energy-cutoff  :      600.00
  volume of cell :      110.76
      direct lattice vectors                 reciprocal lattice vectors
     4.875164869 -0.000000000  0.000000000     0.205121268  0.118426819 -0.000000000
    -2.437582435  4.222016624  0.000000000     0.000000000  0.236853639 -0.000000000
     0.000000000  0.000000000  5.381018955    -0.000000000 -0.000000000  0.185838409
  length of vectors
     4.875164869  4.875164869  5.381018955     0.236853639  0.236853639  0.185838409

VASP's OUTCAR for SiO2, relaxed in r2SCAN+D4
  FREE ENERGIE OF THE ION-ELECTRON SYSTEM (eV)
  ---------------------------------------------------
  free  energy   TOTEN  =       -90.22586159 eV
  energy  without entropy=      -90.22586159  energy(sigma->0) =      -90.22586159
  Edisp (eV):   -0.64900
  in kB      -2.07007    -2.07007    -2.00578     0.00000     0.00000     0.00000
  external pressure =       -2.05 kB  Pullay stress =        0.00 kB
 VOLUME and BASIS-vectors are now :
 -----------------------------------------------------------------------------
  energy-cutoff  :      600.00
  volume of cell :      111.12
      direct lattice vectors                 reciprocal lattice vectors
     4.880974185 -0.000000000  0.000000000     0.204877134  0.118285868 -0.000000000
    -2.440487092  4.227047639  0.000000000     0.000000000  0.236571736 -0.000000000
     0.000000000  0.000000000  5.385731747    -0.000000000 -0.000000000  0.185675791
  length of vectors
     4.880974185  4.880974185  5.385731747     0.236571736  0.236571736  0.185675791

VASP's OUTCAR for SiO2, relaxed in r2SCAN+rVV10
  FREE ENERGIE OF THE ION-ELECTRON SYSTEM (eV)
  ---------------------------------------------------
  free  energy   TOTEN  =       -88.09427865 eV
  energy  without entropy=      -88.09427865  energy(sigma->0) =      -88.09427865
  in kB      -1.78204    -1.78204    -1.70320     0.00000     0.00000     0.00000
  external pressure =       -1.76 kB  Pullay stress =        0.00 kB
 VOLUME and BASIS-vectors are now :
 -----------------------------------------------------------------------------
  energy-cutoff  :      600.00
  volume of cell :      110.13
      direct lattice vectors                 reciprocal lattice vectors
     4.864401273  0.000000000  0.000000000     0.205575146  0.118688866 -0.000000000
    -2.432200636  4.212695076  0.000000000    -0.000000000  0.237377731  0.000000000
     0.000000000  0.000000000  5.374119328     0.000000000 -0.000000000  0.186077000
  length of vectors
     4.864401273  4.864401273  5.374119328     0.237377731  0.237377731  0.186077000

VASP's OUTCAR for TiSe2, relaxed in r2SCAN+D3(BJ)
  FREE ENERGIE OF THE ION-ELECTRON SYSTEM (eV)
  ---------------------------------------------------
  free  energy   TOTEN  =       -48.28402360 eV
  energy  without entropy=      -48.28176223  energy(sigma->0) =      -48.28289291
 Edisp (eV)   -0.59548
  in kB      -1.00528    -1.00528    -8.42006     0.00000     0.00000     0.00000
  external pressure =       -3.48 kB  Pullay stress =        0.00 kB
 VOLUME and BASIS-vectors are now :
 -----------------------------------------------------------------------------
  energy-cutoff  :      600.00
  volume of cell :       65.38
      direct lattice vectors                 reciprocal lattice vectors
     3.520565725 -0.000000000  0.000000000     0.284045258  0.163993606 -0.000000000
    -1.760282862  3.048899353  0.000000000     0.000000000  0.327987212 -0.000000000
     0.000000000  0.000000000  6.091169104    -0.000000000 -0.000000000  0.164172096
  length of vectors
     3.520565725  3.520565725  6.091169104     0.327987212  0.327987212  0.164172096

VASP's OUTCAR for TiSe2, relaxed in r2SCAN+D4
  FREE ENERGIE OF THE ION-ELECTRON SYSTEM (eV)
  ---------------------------------------------------
  free  energy   TOTEN  =       -48.05117693 eV
  energy  without entropy=      -48.04909978  energy(sigma->0) =      -48.05013835
  Edisp (eV):   -0.35175
  in kB      -0.99637    -0.99637    -7.21199    -0.00000     0.00000    -0.00000
  external pressure =       -3.07 kB  Pullay stress =        0.00 kB
 VOLUME and BASIS-vectors are now :
 -----------------------------------------------------------------------------
  energy-cutoff  :      600.00
  volume of cell :       66.83
      direct lattice vectors                 reciprocal lattice vectors
     3.532651910 -0.000000000  0.000000000     0.283073460  0.163432538 -0.000000000
    -1.766325955  3.059366297  0.000000000     0.000000000  0.326865077 -0.000000000
     0.000000000  0.000000000  6.183211683    -0.000000000 -0.000000000  0.161728249
  length of vectors
     3.532651910  3.532651910  6.183211683     0.326865077  0.326865077  0.161728249

VASP's OUTCAR for TiSe2, relaxed in r2SCAN+rVV10
  FREE ENERGIE OF THE ION-ELECTRON SYSTEM (eV)
  ---------------------------------------------------
  free  energy   TOTEN  =       -47.14332663 eV
  energy  without entropy=      -47.14112395  energy(sigma->0) =      -47.14222529
  in kB      -1.05015    -1.05015    -6.25439    -0.00000    -0.00000     0.00000
  external pressure =       -2.78 kB  Pullay stress =        0.00 kB
 VOLUME and BASIS-vectors are now :
 -----------------------------------------------------------------------------
  energy-cutoff  :      600.00
  volume of cell :       66.12
      direct lattice vectors                 reciprocal lattice vectors
     3.531792420 -0.000000000  0.000000000     0.283142348  0.163472311 -0.000000000
    -1.765896210  3.058621957  0.000000000     0.000000000  0.326944622 -0.000000000
     0.000000000  0.000000000  6.120992074    -0.000000000 -0.000000000  0.163372210
  length of vectors
     3.531792420  3.531792420  6.120992074     0.326944622  0.326944622  0.163372210

VASP's OUTCAR for SiSe2 (P2_1/c), relaxed in r2SCAN+D3(BJ)
  FREE ENERGIE OF THE ION-ELECTRON SYSTEM (eV)
  ---------------------------------------------------
  free  energy   TOTEN  =      -157.45484799 eV
  energy  without entropy=     -157.45484799  energy(sigma->0) =     -157.45484799
 Edisp (eV)   -1.64596
  in kB       0.14639    -0.32120     0.20695     0.00000     0.00000     0.06655
  external pressure =        0.01 kB  Pullay stress =        0.00 kB
 VOLUME and BASIS-vectors are now :
 -----------------------------------------------------------------------------
  energy-cutoff  :      600.00
  volume of cell :      319.39
      direct lattice vectors                 reciprocal lattice vectors
    -1.379095571  0.000000000  5.994586281    -0.000506748  0.000000000  0.166700603
     6.447653967 -0.000000000  0.019600005     0.154986783  0.000000000  0.035655769
     0.000000000  8.257587737 -0.000000000     0.000000000  0.121100742  0.000000000
  length of vectors
     6.151176252  6.447683758  8.257587737     0.166701373  0.159035332  0.121100742

VASP's OUTCAR for SiSe2 (P2_1/c), relaxed in r2SCAN+D4
  FREE ENERGIE OF THE ION-ELECTRON SYSTEM (eV)
  ---------------------------------------------------
  free  energy   TOTEN  =      -157.19972539 eV
  energy  without entropy=     -157.19972539  energy(sigma->0) =     -157.19972539
  Edisp (eV):   -1.37253
  in kB       0.09885    -0.35132     0.17192     0.00000     0.00000     0.06122
  external pressure =       -0.03 kB  Pullay stress =        0.00 kB
 VOLUME and BASIS-vectors are now :
 -----------------------------------------------------------------------------
  energy-cutoff  :      600.00
  volume of cell :      323.44
      direct lattice vectors                 reciprocal lattice vectors
    -1.379333759  0.000000000  6.003615397    -0.000717090  0.000000000  0.166401548
     6.484465230  0.000000000  0.027944140     0.154062187  0.000000000  0.035395868
     0.000000000  8.299992046  0.000000000     0.000000000  0.120482043  0.000000000
  length of vectors
     6.160029176  6.484525441  8.299992046     0.166403093  0.158076010  0.120482043

VASP's OUTCAR for SiSe2 (P2_1/c), relaxed in r2SCAN+rVV10
  FREE ENERGIE OF THE ION-ELECTRON SYSTEM (eV)
  ---------------------------------------------------
  free  energy   TOTEN  =      -154.15843197 eV
  energy  without entropy=     -154.15843197  energy(sigma->0) =     -154.15843197
  in kB       0.01100    -0.36619     0.42908     0.00000     0.00000     0.16716
  external pressure =        0.02 kB  Pullay stress =        0.00 kB
 VOLUME and BASIS-vectors are now :
 -----------------------------------------------------------------------------
  energy-cutoff  :      600.00
  volume of cell :      320.03
      direct lattice vectors                 reciprocal lattice vectors
    -1.447804541 -0.000000000  5.982383400    -0.001320391  0.000000000  0.166837908
     6.461945048  0.000000000  0.051141206     0.154456332 -0.000000000  0.037380182
     0.000000000  8.262789714  0.000000000    -0.000000000  0.121024501  0.000000000
  length of vectors
     6.155083194  6.462147416  8.262789714     0.166843133  0.158915187  0.121024501

VASP's OUTCAR for SiSe2 (C2/c), relaxed in r2SCAN+D3(BJ)
  FREE ENERGIE OF THE ION-ELECTRON SYSTEM (eV)
  ---------------------------------------------------
  free  energy   TOTEN  =       -78.64411731 eV
  energy  without entropy=      -78.64411731  energy(sigma->0) =      -78.64411731
 Edisp (eV)   -0.77728
  in kB       0.13932     0.00610    -0.00576     0.00000    -0.00000     0.04676
  external pressure =        0.05 kB  Pullay stress =        0.00 kB
 VOLUME and BASIS-vectors are now :
 -----------------------------------------------------------------------------
  energy-cutoff  :      600.00
  volume of cell :      168.01
      direct lattice vectors                 reciprocal lattice vectors
     4.052926674  0.000000000 -4.201580970     0.120567745  0.103325034 -0.121703657
    -4.225470812 -0.000000000 -4.186032707    -0.121015572 -0.103325034 -0.116733973
    -4.139198743  4.839098327  0.007774131    -0.000000000  0.206650068 -0.000000000
  length of vectors
     5.837764749  5.947896552  6.367880282     0.200061051  0.197351595  0.206650068

VASP's OUTCAR for SiSe2 (C2/c), relaxed in r2SCAN+D4
  FREE ENERGIE OF THE ION-ELECTRON SYSTEM (eV)
  ---------------------------------------------------
  free  energy   TOTEN  =       -78.52727794 eV
  energy  without entropy=      -78.52727794  energy(sigma->0) =      -78.52727794
  Edisp (eV):   -0.64892
  in kB       0.06586    -0.07478    -0.08600     0.00000     0.00000    -0.00350
  external pressure =       -0.03 kB  Pullay stress =        0.00 kB
 VOLUME and BASIS-vectors are now :
 -----------------------------------------------------------------------------
  energy-cutoff  :      600.00
  volume of cell :      170.66
      direct lattice vectors                 reciprocal lattice vectors
     4.052092704  0.000000000 -4.213468386     0.120581992  0.102581038 -0.121370458
    -4.249497157 -0.000000000 -4.221890898    -0.120341436 -0.102581038 -0.115732363
    -4.150794930  4.874195150 -0.004211256    -0.000000000  0.205162077 -0.000000000
  length of vectors
     5.845748123  5.990207746  6.402100800     0.199483519  0.195956399  0.205162077

VASP's OUTCAR for SiSe2 (C2/c), relaxed in r2SCAN+rVV10
  FREE ENERGIE OF THE ION-ELECTRON SYSTEM (eV)
  ---------------------------------------------------
  free  energy   TOTEN  =       -76.99286067 eV
  energy  without entropy=      -76.99286067  energy(sigma->0) =      -76.99286067
  in kB      -0.18560    -0.32030    -0.38653     0.00000     0.00000    -0.37152
  external pressure =       -0.30 kB  Pullay stress =        0.00 kB
 VOLUME and BASIS-vectors are now :
 -----------------------------------------------------------------------------
  energy-cutoff  :      600.00
  volume of cell :      168.24
      direct lattice vectors                 reciprocal lattice vectors
     4.080329532 -0.000000000 -4.186596998     0.121256337  0.103858847 -0.120678963
    -4.217373173  0.000000000 -4.237550685    -0.119798312 -0.103858847 -0.116757498
    -4.148851353  4.814226355 -0.025476843     0.000000000  0.207717695  0.000000000
  length of vectors
     5.846082749  5.978551019  6.355343580     0.200132885  0.196902537  0.207717695
